# Phonons of F in DFT: V2CrGeF20

Calculated with VASP (r²SCAN+rVV10) and phonopy.

## The displacements

| Run | Atom | Displacement (Å) | Energy above the undisplaced cell (meV) | Restoring force over displacement (eV/Å²) | Electronic steps |
| --- | --- | --- | --- | --- | --- |
| 1 | F 1 | −0.0093 0.0127 0.0123 | 7.66 | 24.245 | 8 |
| 2 | F 1 | −0.0093 0.0127 −0.0123 | 3.17 | 2.890 | 8 |
| 3 | F 1 | −0.0134 −0.0091 0.0117 | 3.38 | 4.204 | 8 |
| 4 | F 1 | 0.0093 −0.0127 −0.0123 | 7.62 | 26.649 | 8 |
| 5 | F 1 | 0.0093 −0.0127 0.0123 | 3.16 | 3.165 | 8 |
| 6 | F 1 | 0.0134 0.0091 −0.0117 | 3.35 | 3.934 | 8 |

## The run that the report quotes

```
DAV:   2    -0.207618006425E+03   -0.29242E-01   -0.41333E-01   880   0.293E+00    0.138E+00
DAV:   3    -0.207616861930E+03    0.11445E-02   -0.35735E-02   960   0.106E+00    0.362E-01
DAV:   4    -0.207617228514E+03   -0.36658E-03   -0.20382E-03   928   0.406E-01    0.151E-01
DAV:   5    -0.207617164412E+03    0.64103E-04   -0.12079E-03   944   0.174E-01    0.333E-02
DAV:   6    -0.207617224661E+03   -0.60250E-04   -0.52467E-05   976   0.362E-02    0.128E-02
DAV:   7    -0.207617238293E+03   -0.13631E-04   -0.56927E-06   504   0.135E-02    0.513E-03
DAV:   8    -0.207617237112E+03    0.11810E-05   -0.57464E-06   448   0.143E-02
   1 F= -.20761724E+03 E0= -.20761724E+03  d E =-.288274E-11
```

```
  FREE ENERGIE OF THE ION-ELECTRON SYSTEM (eV)
  ---------------------------------------------------
  free  energy   TOTEN  =      -207.61723711 eV

  energy  without entropy=     -207.61723711  energy(sigma->0) =     -207.61723711
 POSITION                                       TOTAL-FORCE (eV/Angst)
 -----------------------------------------------------------------------------------
     -9.75141      1.98544      3.80628        -0.004653      0.291151      0.547730
     -7.32057      0.33544      3.81854         0.000491     -0.008388     -0.006857
     -4.88038     -1.32730      3.81854         0.000549     -0.007687     -0.005820
     -7.32057      3.66092     -2.58185         0.000460     -0.008112     -0.007243
     -9.76076      8.64913      3.81854        -0.001014     -0.008249     -0.006202
     -7.32057      6.98639      3.81854         0.001170     -0.008281     -0.006892
     -7.32057      3.66092      3.81854        -0.000106     -0.008955     -0.007372
     -4.88038      1.99818      3.81854        -0.001149     -0.008566     -0.006507
     -7.32057      6.98639     -2.58185         0.001051     -0.008382     -0.006551
     -4.88038      5.32365     -2.58185         0.000459     -0.007038     -0.005638
     -9.76076     -1.32730      3.81854         0.000574     -0.007138     -0.006793
    -12.20095      3.66092     10.21893        -0.000191     -0.008436     -0.005337
     -4.88038      5.32365      3.81854        -0.000376     -0.008189     -0.006660
    -14.64113      5.32365      3.81854         0.000344     -0.008286     -0.007395
    -12.20094      3.66092      3.81854         0.001548     -0.009203     -0.004357
     -9.76076      1.99818     10.21893        -0.000499     -0.008806     -0.007762
    -12.20094      6.98639      3.81854        -0.000161     -0.008201     -0.007220
     -9.76076      5.32365      3.81854         0.000543     -0.007789     -0.006094
     -9.76076      2.99004      0.61835        -0.000617      0.007977     -0.005591
     -7.32057      1.32730      0.61835         0.000316      0.008588     -0.007288
     -9.76076      6.31551      7.01874        -0.000836      0.007899     -0.006337
     -7.32057      4.65277      7.01874        -0.000453      0.007963     -0.007012
     -9.76076      9.64099      0.61835        -0.000230      0.008823     -0.007194
     -7.32057      7.97825      0.61835        -0.000020      0.008103     -0.007338
     -7.32057      4.65277      0.61835        -0.000186      0.008179     -0.007581
     -4.88038      2.99004      0.61835        -0.000029      0.008902     -0.007072
     -2.44019      1.32730      0.61835        -0.000214      0.008488     -0.006924
     -4.88038      6.31551     -5.78204        -0.000226      0.008439     -0.008168
    -14.64113      6.31551      7.01874        -0.001409      0.004041     -0.009646
    -12.20094      4.65277      7.01874         0.001208      0.007768     -0.007885
     -4.88038      6.31551      0.61835         0.000070      0.007945     -0.008201
     -9.76076     -0.33544      7.01874        -0.001631      0.008350     -0.005429
     -7.32057     -1.99818      7.01874         0.000937      0.007881     -0.008367
     -9.76076      2.99004      7.01874        -0.000735      0.008620     -0.005302
     -7.32057      1.32730      7.01874        -0.000194      0.008364     -0.008207
     -9.76076      6.31551      0.61835        -0.000856      0.007560     -0.006868
     -9.76076      0.33544      5.78204         0.000470     -0.008106      0.004982
     -7.32057     -1.32730      5.78204         0.000053     -0.009028      0.007211
     -9.76076      3.66092     -0.61835         0.000257     -0.007043      0.006747
     -7.32057      1.99818     -0.61835         0.001071     -0.007483      0.006927
     -9.76076      6.98639      5.78204        -0.000076     -0.008164      0.007741
     -7.32057      5.32365      5.78204         0.000802     -0.009302      0.007219
     -7.32057      1.99818      5.78204         0.000770     -0.007833      0.006205
     -9.76076      6.98639     -0.61835        -0.000101     -0.008437      0.007295
     -7.32057      5.32365     -0.61835         0.000801     -0.009103      0.006422
     -4.88038      3.66092     -0.61835        -0.001064     -0.007954      0.008534
     -2.44019      1.99818     -0.61835         0.001348     -0.008234      0.006942
    -12.20095      1.99818     12.18243         0.000133     -0.007609      0.007507
     -9.76076     10.31187     -0.61835        -0.001203     -0.007979      0.007970
     -7.32057      8.64913     -0.61835         0.001276     -0.008592      0.006394
    -12.20095      1.99818      5.78204         0.000252     -0.008357      0.007790
    -14.64113      6.98639      5.78204         0.000098     -0.008021      0.006017
    -12.20095      5.32365      5.78204         0.000116     -0.009229      0.007663
     -9.76076      3.66092      5.78204         0.000642     -0.007446      0.006786
     -9.76076      1.32730      2.58185        -0.002354     -0.284169     -0.540750
     -7.32057     -0.33544      2.58185         0.001905      0.007453      0.005489
     -9.76076      4.65277      8.98224        -0.000347      0.008227      0.006825
    -12.20094      9.64099      2.58185        -0.000596      0.008663      0.006430
     -9.76076      7.97825      2.58185         0.000234      0.008392      0.007297
     -7.32057      6.31551      2.58185         0.000521      0.008605      0.006848
     -7.32057      2.99004      2.58185        -0.000040      0.007460      0.004774
     -4.88038      1.32730      2.58185         0.000113      0.008257      0.006835
     -7.32057      6.31551     -3.81854         0.000317      0.008733      0.006979
     -4.88038      4.65277     -3.81854        -0.000097      0.007973      0.005036
     -7.32057      9.64099      2.58185        -0.000255      0.008344      0.007242
    -12.20095      2.99004      8.98224         0.000500      0.008397      0.006579
     -4.88038      4.65277      2.58185         0.000165      0.008371      0.005167
     -2.44019      2.99004      2.58185        -0.000554      0.007766      0.006362
    -12.20095      2.99004      2.58185         0.001551      0.006996      0.005966
     -9.76076      1.32730      8.98224        -0.001180      0.008301      0.006274
    -12.20095      6.31551      2.58185         0.000943      0.008262      0.006182
     -9.76076      4.65277      2.58185        -0.000405      0.006556      0.007497
 -----------------------------------------------------------------------------------
    total drift:                               -0.000438      0.000596      0.001820
```

## Frequencies at the wave vectors that the supercell holds, in THz

(−0.111, 0.167, 0.500): 1.41 1.41 1.74 1.74 3.02 3.02 3.82 3.82 4.22 4.22 30.24 30.24

(0.333, 0.000, 0.000): 1.47 1.81 2.09 2.85 3.14 3.18 3.64 3.96 4.00 4.36 30.12 30.20

(0.111, 0.333, 0.000): 1.56 1.72 2.14 2.75 3.11 3.26 3.71 4.02 4.06 4.71 30.13 30.23

(0.000, 0.500, 0.500): 1.70 1.70 2.74 2.74 3.52 3.52 3.85 3.85 3.90 3.90 30.17 30.17

(0.444, 0.333, 0.000): 1.74 2.29 3.12 3.47 3.56 3.56 3.88 4.06 4.07 4.99 30.06 30.22

(0.222, 0.167, −0.500): 1.88 1.88 2.17 2.17 2.56 2.56 3.87 3.87 4.71 4.71 30.18 30.18

(0.444, −0.167, 0.500): 2.00 2.00 2.83 2.83 3.63 3.63 3.88 3.88 3.95 3.95 30.16 30.16

(−0.333, 0.500, −0.500): 2.29 2.29 3.14 3.14 3.54 3.54 3.97 3.97 4.55 4.55 30.11 30.11

(−0.222, 0.333, 0.000): 2.38 2.56 2.74 2.97 3.35 3.38 3.60 3.87 3.91 3.99 30.12 30.12

Further known sources of error: the electrons' incomplete convergence.
